# HSE06 under pressure for F1-1: LiLaYGe3Se9Cl

Its self-consistent runs, the preliminary ones and those for corrections included. Energies and band edges depend on the cutoff and k-points, and different programs and functionals share no zero. A gap that is reported also takes in k-points off these meshes
| Program | Functional | Cutoff (eV) | Cell | Å³/atom | k-points | Energy (eV) | Band edges on its mesh (eV) | Pressure (GPa) | Largest force (eV/Å) |
| --- | --- | --- | --- | --- | --- | --- | --- | --- | --- |
| Our DFT code | r2scan+rvv10 | 500 | Li4La4Y4Ge12Se36Cl4 | 31.430 | 14 | −294489.60514 | 4.4585 5.1991 | −0.159 | 0.0010 |
| Our DFT code | r2scan+rvv10 | 500 | Li4La4Y4Ge12Se36Cl4 | 31.746 | 14 | −294489.58661 | 4.3530 5.1139 | −0.276 | 0.0012 |
| Our DFT code | r2scan+rvv10 | 500 | Li4La4Y4Ge12Se36Cl4 | 31.746 | 14 | −294489.58048 | 4.3613 5.1113 | −0.323 | 0.0011 |
| Our DFT code | r2scan+rvv10 | 500 | Li4La4Y4Ge12Se36Cl4 | 31.746 | 14 | −294489.51186 | 4.3020 4.9982 | −0.433 | 0.0012 |
| Our DFT code | r2scan+rvv10 | 500 | Li4La4Y4Ge12Se36Cl4 | 31.430 | 14 | −294489.58918 | 4.4584 5.1993 | −0.159 | 0.0006 |
| Our DFT code | r2scan+rvv10 | 500 | Li4La4Y4Ge12Se36Cl4 | 31.430 | 14 | −294489.58972 | 4.4592 5.1989 | −0.158 | 0.0007 |
| Our DFT code | r2scan+rvv10 | 500 | Li4La4Y4Ge12Se36Cl4 | 31.430 | 14 | −294489.58767 | 4.4640 5.2060 | −0.133 | 0.0011 |
| Our DFT code | r2scan+rvv10 | 500 | Li4La4Y4Ge12Se36Cl4 | 30.808 | 14 | −294489.58604 | 4.6819 5.4032 | 0.173 | 0.0007 |
| Our DFT code | r2scan+rvv10 | 500 | Li4La4Y4Ge12Se36Cl4 | 32.065 | 14 | −294489.54499 | 4.2409 4.9980 | −0.454 | 0.0009 |
| Our DFT code | hse06 | 500 | Li4La4Y4Ge12Se36Cl4 | 31.430 | 3 | −294118.66758 | 4.1950 5.4296 |  |  |
| Our DFT code | r2scan+rvv10 | 500 | Li4La4Y4Ge12Se36Cl4 | 30.808 | 10 | −294489.58222 | 4.6822 5.4033 |  |  |
| Our DFT code | r2scan+rvv10 | 500 | Li4La4Y4Ge12Se36Cl4 | 31.430 | 10 | −294489.60145 | 4.4589 5.1992 |  |  |
| Our DFT code | r2scan+rvv10 | 500 | Li4La4Y4Ge12Se36Cl4 | 32.065 | 10 | −294489.54146 | 4.2412 4.9981 |  |  |
| Our DFT code | hse06 | 500 | Li4La4Y4Ge12Se36Cl4 | 30.808 | 3 | −294118.49289 | 4.4177 5.6314 |  |  |
| Our DFT code | hse06 | 500 | Li4La4Y4Ge12Se36Cl4 | 31.430 | 3 | −294118.67362 | 4.1918 5.4298 |  |  |
| Our DFT code | hse06 | 500 | Li4La4Y4Ge12Se36Cl4 | 32.065 | 3 | −294118.77845 | 3.9720 5.2308 |  |  |
